# A search for the voltage window for F3-15: ZnFeNiI6

Its self-consistent runs, the preliminary ones and those for corrections included. Energies and band edges depend on the cutoff and k-points, and different programs and functionals share no zero
| Program | Functional | Cutoff (eV) | Cell | Å³/atom | k-points | Energy (eV) | Pressure (GPa) | Largest force (eV/Å) |
| --- | --- | --- | --- | --- | --- | --- | --- | --- |
| VASP | r2scan+rvv10 (spin) | 500 | Fe2I4 | 43.465 | 6 | −129.61739 |  | 0.1242 |
| VASP | r2scan+rvv10 (spin) | 600 | Fe2I4 | 36.741 | 6 | −129.87530 | −0.025 | 0.0017 |
| VASP | r2scan+rvv10 (spin) | 600 | Fe2I4 | 36.615 | 6 | −129.87542 | 0.017 | 0.0024 |
| VASP | r2scan+rvv10 | 500 | Fe2I4 | 36.615 | 8 | −125.09241 |  | 1.5172 |
| VASP | r2scan+rvv10 (spin) | 500 | Fe2I4 | 36.615 | 8 | −129.78025 |  | 0.0238 |
| VASP | r2scan+rvv10 (spin) | 500 | Fe2I4 | 36.615 | 8 | −129.34293 |  | 0.2015 |
| VASP | r2scan+rvv10 (spin) | 500 | Fe4I8 | 36.615 | 8 | −259.59832 |  | 0.0259 |
| VASP | r2scan+rvv10 (spin) | 500 | Fe2I4 | 36.615 | 12 | −129.78137 |  | 0.0242 |
| VASP | r2scan+rvv10 (spin) | 500 | Fe4I8 | 36.615 | 10 | −258.79277 |  | 0.6674 |
| VASP | r2scan+rvv10 (spin) | 500 | Fe2I4 | 36.615 | 11 | −129.77487 |  | 0.0197 |
| VASP | r2scan+rvv10 (spin) | 500 | Fe4I8 | 36.615 | 6 | −259.57668 |  | 0.0182 |
| VASP | r2scan+rvv10 (spin) | 500 | Fe2I4 | 36.615 | 8 | −129.77435 |  | 0.0204 |
| VASP | r2scan+rvv10 (spin) | 600 | Fe4I8 | 36.615 | 21 | −259.84224 | −0.107 | 0.0173 |
| VASP | r2scan+rvv10 (spin) | 500 | Fe2I4 | 43.465 | 15 | −129.62694 |  | 0.1186 |
| VASP | r2scan+rvv10 (spin) | 500 | Fe2I4 | 43.465 | 15 | −129.21997 |  | 0.0647 |
| VASP | r2scan+rvv10 (spin) | 500 | Fe4I8 | 43.465 | 18 | −258.47339 |  | 0.6695 |
| VASP | r2scan+rvv10 (spin) | 500 | Fe2I4 | 43.465 | 17 | −129.62748 |  | 0.1183 |
| VASP | r2scan+rvv10 (spin) | 500 | Ni1I2 | 31.645 | 10 | −62.00723 |  | 0.0360 |
| VASP | r2scan+rvv10 (spin) | 600 | Ni1I2 | 30.283 | 8 | −62.02016 | −0.007 | 0.0027 |
| VASP | r2scan+rvv10 (spin) | 600 | Ni1I2 | 29.534 | 10 | −62.05691 | 0.017 | 0.0041 |
| VASP | r2scan+rvv10 (spin) | 600 | Ni1I2 | 29.534 | 35 | −62.05721 | 0.094 | 0.0042 |
| VASP | r2scan+rvv10 | 500 | Ni1I2 | 29.534 | 16 | −61.14193 |  | 0.2919 |
| VASP | r2scan+rvv10 (spin) | 500 | Ni1I2 | 29.534 | 16 | −62.02269 |  | 0.0076 |
| VASP | r2scan+rvv10 (spin) | 500 | Ni2I4 | 29.534 | 20 | −123.99535 |  | 0.0315 |
| VASP | r2scan+rvv10 (spin) | 500 | Ni2I4 | 29.534 | 10 | −124.07181 |  | 0.0056 |
| VASP | r2scan+rvv10 (spin) | 500 | Ni1I2 | 29.534 | 20 | −62.02519 |  | 0.0069 |
| VASP | r2scan+rvv10 (spin) | 500 | Ni2I4 | 29.534 | 21 | −124.01363 |  | 0.0403 |
| VASP | r2scan+rvv10 (spin) | 600 | Ni2I4 | 29.534 | 20 | −124.13534 | 0.014 | 0.0090 |
| VASP | r2scan+rvv10 (spin) | 500 | Zn16I32 | 40.875 | 3 | −946.56998 |  | 0.0246 |
| VASP | r2scan+rvv10 | 600 | Zn16I32 | 37.110 | 3 | −947.02758 | 0.010 | 0.0021 |
| VASP | r2scan+rvv10 | 600 | Zn16I32 | 37.110 | 5 | −947.13273 | −0.061 | 0.0105 |
| VASP | r2scan+rvv10 (spin) | 500 | Fe1Ni3 | 10.813 | 10 | −52.76735 |  | 0.0000 |
| VASP | r2scan+rvv10 (spin) | 600 | Fe1Ni3 | 10.695 | 19 | −52.90986 | 0.024 | 0.0000 |
| VASP | r2scan+rvv10 | 500 | Fe1Ni3 | 10.695 | 35 | −50.69726 |  | 0.0000 |
| VASP | r2scan+rvv10 (spin) | 500 | Fe1Ni3 | 10.695 | 35 | −52.76641 |  | 0.0000 |
| VASP | r2scan+rvv10 (spin) | 500 | Fe2Ni6 | 10.695 | 20 | −104.38505 |  | 0.0000 |
| VASP | r2scan+rvv10 (spin) | 500 | Fe1Ni3 | 10.695 | 40 | −52.76762 |  | 0.0000 |
| VASP | r2scan+rvv10 (spin) | 500 | Fe2Ni6 | 10.695 | 56 | −104.63526 |  | 0.0000 |
| VASP | r2scan+rvv10 (spin) | 500 | Fe1Ni3 | 10.695 | 44 | −52.76499 |  | 0.0000 |
| VASP | r2scan+rvv10 (spin) | 500 | Fe2Ni6 | 10.695 | 58 | −104.51468 |  | 0.0000 |
| VASP | r2scan+rvv10 (spin) | 600 | Fe1Ni3 | 10.695 | 110 | −52.90648 | 0.430 | 0.0000 |
| VASP | r2scan+rvv10 (spin) | 500 | Li1I1 | 26.575 | 10 | −31.13830 |  | 0.0000 |
| VASP | r2scan+rvv10 | 600 | Li1I1 | 26.802 | 8 | −31.13117 | −0.007 | 0.0000 |
| VASP | r2scan+rvv10 | 600 | Li1I1 | 26.802 | 20 | −31.14551 | −0.154 | 0.0000 |
| VASP | r2scan+rvv10 (spin) | 500 | Fe1Ni1 | 11.141 | 30 | −27.74174 |  | 0.0000 |
| VASP | r2scan+rvv10 (spin) | 600 | Fe1Ni1 | 10.987 | 90 | −27.83966 | 0.121 | 0.0000 |
| VASP | r2scan+rvv10 | 500 | Fe1Ni1 | 10.987 | 168 | −26.35288 |  | 0.0000 |
| VASP | r2scan+rvv10 (spin) | 500 | Fe1Ni1 | 10.987 | 168 | −27.74136 |  | 0.0000 |
| VASP | r2scan+rvv10 (spin) | 500 | Fe2Ni2 | 10.987 | 100 | −54.21281 |  | 0.0000 |
| VASP | r2scan+rvv10 (spin) | 500 | Fe1Ni1 | 10.987 | 180 | −27.74056 |  | 0.0000 |
| VASP | r2scan+rvv10 (spin) | 500 | Fe2Ni2 | 10.987 | 105 | −54.93056 |  | 0.0000 |
| VASP | r2scan+rvv10 (spin) | 500 | Fe1Ni1 | 10.987 | 189 | −27.74036 |  | 0.0000 |
| VASP | r2scan+rvv10 (spin) | 500 | Fe2Ni2 | 10.987 | 180 | −54.83879 |  | 0.0000 |
| VASP | r2scan+rvv10 (spin) | 500 | Fe2Ni2 | 10.987 | 100 | −54.72227 |  | 0.0000 |
| VASP | r2scan+rvv10 (spin) | 500 | Fe1Ni1 | 10.987 | 195 | −27.74266 |  | 0.0000 |
| VASP | r2scan+rvv10 (spin) | 500 | Fe2Ni2 | 10.987 | 185 | −54.53595 |  | 0.0000 |
| VASP | r2scan+rvv10 (spin) | 500 | Fe1Ni1 | 10.987 | 205 | −27.74255 |  | 0.0000 |
| VASP | r2scan+rvv10 (spin) | 600 | Fe1Ni1 | 10.987 | 432 | −27.83192 | 0.427 | 0.0000 |
| VASP | r2scan+rvv10 (spin) | 500 | Li8Zn4I16 | 31.845 | 5 | −485.85554 |  | 0.0496 |
| VASP | r2scan+rvv10 | 600 | Li8Zn4I16 | 31.393 | 3 | −485.81708 | −0.033 | 0.0127 |
| VASP | r2scan+rvv10 | 600 | Li8Zn4I16 | 31.393 | 10 | −485.93557 | −0.102 | 0.0191 |
| VASP | r2scan+rvv10 (spin) | 500 | Ni1I2 | 30.464 | 12 | −62.01388 |  | 0.0342 |
| VASP | r2scan+rvv10 (spin) | 600 | Ni1I2 | 29.990 | 7 | −62.04809 | 0.001 | 0.0044 |
| VASP | r2scan+rvv10 | 500 | Ni1I2 | 29.990 | 12 | −61.15229 |  | 0.3472 |
| VASP | r2scan+rvv10 (spin) | 500 | Ni1I2 | 29.990 | 12 | −62.01650 |  | 0.0013 |
| VASP | r2scan+rvv10 (spin) | 500 | Ni2I4 | 29.990 | 13 | −123.99461 |  | 0.0367 |
| VASP | r2scan+rvv10 (spin) | 500 | Ni1I2 | 29.990 | 14 | −62.02180 |  | 0.0001 |
| VASP | r2scan+rvv10 (spin) | 500 | Ni2I4 | 29.990 | 7 | −124.05847 |  | 0.0094 |
| VASP | r2scan+rvv10 (spin) | 500 | Ni2I4 | 29.990 | 16 | −123.99955 |  | 0.0408 |
| VASP | r2scan+rvv10 (spin) | 600 | Ni2I4 | 29.990 | 19 | −124.12655 | −0.175 | 0.0134 |
